# Inelastic neutron scattering: Na2Li2TiSiF12, polymorph F2

The nominal charges in Na2Li2TiSiF12 are Na +1, Li +1, Ti +4, Si +4 and F -1.

Inelastic neutron scattering of polymorph F2: peaks of a powder's coherent one-phonon spectrum at 20 K, from the learned potential's phonons, averaged over Q from 2 to 10 1/Å
Polymorph F2's values are those of ordering S19 (C2, 54 atoms) alone. It stands for 98% of the weight at 300 K, which is its own and that of any other orderings that weren't calculated and are assigned to it. It is periodic, so disorder among the sites isn't included.
A peak is a bin, 1.30 meV wide, that stands over three combined standard errors above the dip between it and any higher one. The search starts after the first bin that lies wholly above 0.1 THz, and at most the ten highest are listed.
| Energy (meV) | THz | S (fm² per meV and atom) | Standard error of S over ten batches of directions |
| --- | --- | --- | --- |
| 8.5 | 2.05 | 0.1691 | ±0.0054 |
| 15.0 | 3.62 | 0.1892 | ±0.0034 |
| 22.8 | 5.51 | 0.0822 | ±0.0011 |
| 35.8 | 8.66 | 0.0748 | ±0.0014 |
| 39.7 | 9.60 | 0.0304 | ±0.0007 |
| 42.3 | 10.23 | 0.0212 | ±0.0003 |
| 47.5 | 11.49 | 0.0231 | ±0.0002 |
| 52.7 | 12.75 | 0.0269 | ±0.0006 |
| 61.9 | 14.96 | 0.0293 | ±0.0004 |
| 64.5 | 15.59 | 0.0325 | ±0.0005 |

Limits and warnings
The bars cover the sampling alone. Incoherent scattering, absorption, scattering by several phonons and the modes' widths are left out, as is which Q and E an instrument can reach.
For Li in F2 48% of the rms force isn't harmonic at 300 K, so that element's motion is rough from there.
No separate long-range electric term is added to the phonons, so the splitting of longitudinal from transverse optical modes is missing at Γ and rough near it.

Wall time and hardware
The phonons, the pair distributions and the neutron spectra together, in the learned potential, for F2 (54 atoms in the cell): 37 s on one H100 and 20 CPU cores, both shared with up to five other calculations.
